# Excerpts of the magnetic runs: Fe2CN2O (part 3 of 4)

These runs are our DFT code's, and start from VASP's structure. Unless another functional is named they are based on r²SCAN, with a Hubbard U where the polymorph has one.

The nominal charges in Fe2CN2O are Fe +2, C +4, N -3 and O -2.

Peaks in that Monte Carlo, polymorph S1
spins  peak of m's variance (K)  maximum of smoothed C (K)  its height (k_B a spin)
1024   100.31                    96.3                       1.71
1920   101.76                    89.7                       1.70
4096   102.23                    96.3                       1.67
peak of m's variance for 8 sets of couplings drawn from the fit's errors, each cooled through half as many temperatures, 1024 spins (K): 88.07, 99.68, 88.24, 93.28, 100.19, 98.81, 100.11, 100.79
their standard deviation (K): 5.47
m at the lowest temperature (2 K), from the smallest cell to the largest: 0.993, 0.993, 0.993
the largest cell's strongest wavevector at the 49 temperatures below the peak: 0 0 0 at 49
its highest m there: 0.993

The lowest order after its own relaxation in r²SCAN+U+D4, polymorph S1
state         atoms  volume (Å³ an atom)  space group  E (eV)       gap (eV)  moments (μB)
lowest order  48     10.682               P-1          -84481.6067  3.058     Fe |m| 3.46 to 3.50



Our DFT code, the lowest of the runs with spin–orbit coupling, polymorph S1. Fully relativistic potentials give this energy a zero of its own.
  R²SCAN+U gives a shell that isn't half full too little orbital moment, in an f shell by several times, so its orbital and total
  moments here are unreliable
Magnetization: |M| = 0.0028 μB,  M = (-0.0013, -0.0025, -0.0005) μB
E sigma→0 (E₀):  -84455.810594 eV
--- Hubbard shell moments (per corrected site; Tr N in electrons; μ in μ_B) ---
  shell 0 (Fe): Tr N=6.2177  μ_S=(-3.7302, -0.0003, -0.0001)  μ_L=(-0.0456, -0.0126, -0.0055)  μ=(-3.7757, -0.0129, -0.0056)
  shell 1 (Fe): Tr N=6.2195  μ_S=(+3.7437, -0.0002, +0.0002)  μ_L=(+0.0573, -0.0096, +0.0087)  μ=(+3.8010, -0.0098, +0.0088)
  shell 2 (Fe): Tr N=6.2147  μ_S=(+3.7146, +0.0001, +0.0002)  μ_L=(+0.0543, +0.0042, +0.0089)  μ=(+3.7689, +0.0044, +0.0091)
  shell 3 (Fe): Tr N=6.2178  μ_S=(-3.7300, -0.0003, -0.0001)  μ_L=(-0.0447, -0.0124, -0.0061)  μ=(-3.7747, -0.0126, -0.0062)
  shell 4 (Fe): Tr N=6.2178  μ_S=(-3.7300, -0.0003, -0.0001)  μ_L=(-0.0448, -0.0124, -0.0061)  μ=(-3.7747, -0.0127, -0.0062)
  (the other shells' lines are left out)

Our DFT code, high-frequency dielectric tensor by linear response in HSE06, polymorph S1, and the hybrid's share of exact exchange
  4.006   -0.024   -0.018
 -0.024    3.947    0.015
 -0.018    0.015    6.289
3 / trace = 3 / 14.241 = 0.211
Our DFT code warned that the k-mesh looks too coarse for this response.

On the structure relaxed in r2SCAN+EpsX+D4, polymorph S1 (48 atoms, P-1, 10.269 Å³ an atom). The gaps are between the points of a coarse k-mesh, and so are upper limits
method and order                E (eV)        gap (eV)  net moment (μB)  moments (μB)
r2SCAN+EpsX+D4, lowest order    -84472.63687  2.974     0.0              Fe |m| 3.41 to 3.46
r2SCAN+EpsX+D4, parallel spins  -84471.93714  2.864     64.0             O +0.24,+0.24,+0.24,+0.24,+0.24,+0.24,+0.24,+0.24 Fe |m| 3.47 to 3.50
HSE06+D4, lowest order          -84369.3019   2.3       0.0              Fe |m| 3.38 to 3.42

The lowest order's own cell after that relaxation, and its moments over 0.3 μB, polymorph S1
a =   3.1561   0.0381   0.0079  (Å; length 3.156)
b =  -0.0076   5.4767  -0.0199  (Å; length 5.477)
c =  -0.1055  -1.9940  28.5225  (Å; length 28.592)
element  fractional position   moment (μB)
Fe       0.5162 0.7195 0.6629  -3.46
Fe       0.0133 0.9192 0.7469  +3.42
Fe       0.0144 0.1684 0.4970  +3.44
Fe       0.5091 0.1161 0.8311  -3.45
Fe       0.0198 0.2205 0.6630  -3.45
Fe       0.5156 0.4174 0.7472  +3.42
Fe       0.0142 0.6685 0.9970  +3.44
Fe       0.0127 0.6171 0.8312  -3.46
Fe       0.0159 0.7199 0.1629  -3.46
Fe       0.5130 0.9197 0.2469  +3.42
Fe       0.5142 0.1685 0.9970  +3.44
Fe       0.0088 0.1165 0.3311  -3.45
Fe       0.5195 0.2209 0.1630  -3.45
Fe       0.0154 0.4178 0.2472  +3.42
Fe       0.5144 0.6684 0.4970  +3.44
Fe       0.5124 0.6176 0.3312  -3.46

Starting structure, polymorph S10, from a relaxation in r²SCAN+rVV10 that didn't meet its tolerances
atoms  volume (Å³ an atom)
48     10.241

Our DFT code, linear response in r²SCAN+U, polymorph S10, in a first state, with U in = Fe 4.0 eV, cell repeated 2×1×1
Crystal: 96 atoms, lattice volume = 983.171 Å³
Fe (atom 32 and its equivalents): n₀ = 6.2309, χ₀ = -0.0674 eV⁻¹, χ = -0.0515 eV⁻¹, U = 4.554 eV
Fe (atom 33 and its equivalents): n₀ = 6.2322, χ₀ = -0.0609 eV⁻¹, χ = -0.0486 eV⁻¹, U = 4.130 eV
Fe (atom 34 and its equivalents): n₀ = 6.2105, χ₀ = -0.0732 eV⁻¹, χ = -0.0539 eV⁻¹, U = 4.905 eV
Fe (atom 35 and its equivalents): n₀ = 6.2308, χ₀ = -0.0672 eV⁻¹, χ = -0.0514 eV⁻¹, U = 4.561 eV
Fe (atom 36 and its equivalents): n₀ = 6.2310, χ₀ = -0.0674 eV⁻¹, χ = -0.0515 eV⁻¹, U = 4.554 eV
Fe (atom 37 and its equivalents): n₀ = 6.2323, χ₀ = -0.0609 eV⁻¹, χ = -0.0486 eV⁻¹, U = 4.131 eV
Fe (atom 38 and its equivalents): n₀ = 6.2107, χ₀ = -0.0733 eV⁻¹, χ = -0.0539 eV⁻¹, U = 4.906 eV
Fe (atom 39 and its equivalents): n₀ = 6.2308, χ₀ = -0.0672 eV⁻¹, χ = -0.0514 eV⁻¹, U = 4.562 eV
(the other sites' lines are left out, though they count in each element's mean)

Our DFT code, linear response in r²SCAN+U, polymorph S10, in the lowest state of an earlier search, with U in = Fe 4.56 eV, cell repeated 2×1×1
Crystal: 96 atoms, lattice volume = 983.171 Å³
Fe (atom 32 and its equivalents): n₀ = 6.2211, χ₀ = -0.0616 eV⁻¹, χ = -0.0496 eV⁻¹, U = 3.933 eV
Fe (atom 33 and its equivalents): n₀ = 6.2238, χ₀ = -0.0552 eV⁻¹, χ = -0.0463 eV⁻¹, U = 3.480 eV
Fe (atom 34 and its equivalents): n₀ = 6.2013, χ₀ = -0.0666 eV⁻¹, χ = -0.0519 eV⁻¹, U = 4.277 eV
Fe (atom 35 and its equivalents): n₀ = 6.2212, χ₀ = -0.0615 eV⁻¹, χ = -0.0495 eV⁻¹, U = 3.940 eV
Fe (atom 36 and its equivalents): n₀ = 6.2212, χ₀ = -0.0617 eV⁻¹, χ = -0.0496 eV⁻¹, U = 3.933 eV
Fe (atom 37 and its equivalents): n₀ = 6.2238, χ₀ = -0.0552 eV⁻¹, χ = -0.0463 eV⁻¹, U = 3.481 eV
Fe (atom 38 and its equivalents): n₀ = 6.2012, χ₀ = -0.0667 eV⁻¹, χ = -0.0519 eV⁻¹, U = 4.278 eV
Fe (atom 39 and its equivalents): n₀ = 6.2212, χ₀ = -0.0615 eV⁻¹, χ = -0.0495 eV⁻¹, U = 3.941 eV
(the other sites' lines are left out, though they count in each element's mean)

Our DFT code, linear response in r²SCAN+U, polymorph S10, in the lowest state of an earlier search, with U in = Fe 3.93 eV, cell repeated 2×1×1
Crystal: 96 atoms, lattice volume = 983.171 Å³
Fe (atom 32 and its equivalents): n₀ = 6.2322, χ₀ = -0.0682 eV⁻¹, χ = -0.0520 eV⁻¹, U = 4.566 eV
Fe (atom 33 and its equivalents): n₀ = 6.2333, χ₀ = -0.0617 eV⁻¹, χ = -0.0491 eV⁻¹, U = 4.146 eV
Fe (atom 34 and its equivalents): n₀ = 6.2116, χ₀ = -0.0741 eV⁻¹, χ = -0.0543 eV⁻¹, U = 4.915 eV
Fe (atom 35 and its equivalents): n₀ = 6.2320, χ₀ = -0.0680 eV⁻¹, χ = -0.0519 eV⁻¹, U = 4.572 eV
Fe (atom 36 and its equivalents): n₀ = 6.2323, χ₀ = -0.0682 eV⁻¹, χ = -0.0520 eV⁻¹, U = 4.565 eV
Fe (atom 37 and its equivalents): n₀ = 6.2334, χ₀ = -0.0617 eV⁻¹, χ = -0.0491 eV⁻¹, U = 4.147 eV
Fe (atom 38 and its equivalents): n₀ = 6.2118, χ₀ = -0.0742 eV⁻¹, χ = -0.0543 eV⁻¹, U = 4.915 eV
Fe (atom 39 and its equivalents): n₀ = 6.2320, χ₀ = -0.0680 eV⁻¹, χ = -0.0519 eV⁻¹, U = 4.573 eV
(the other sites' lines are left out, though they count in each element's mean)

Our DFT code, linear response in r²SCAN+U, polymorph S10, in the lowest state of the search below, with U in = Fe 4.57 eV, cell repeated 2×1×1
Crystal: 96 atoms, lattice volume = 983.171 Å³
Fe (atom 32 and its equivalents): n₀ = 6.2210, χ₀ = -0.0616 eV⁻¹, χ = -0.0496 eV⁻¹, U = 3.932 eV
Fe (atom 33 and its equivalents): n₀ = 6.2236, χ₀ = -0.0551 eV⁻¹, χ = -0.0462 eV⁻¹, U = 3.479 eV
Fe (atom 34 and its equivalents): n₀ = 6.2017, χ₀ = -0.0668 eV⁻¹, χ = -0.0519 eV⁻¹, U = 4.273 eV
Fe (atom 35 and its equivalents): n₀ = 6.2210, χ₀ = -0.0614 eV⁻¹, χ = -0.0494 eV⁻¹, U = 3.936 eV
Fe (atom 36 and its equivalents): n₀ = 6.2211, χ₀ = -0.0616 eV⁻¹, χ = -0.0496 eV⁻¹, U = 3.932 eV
Fe (atom 37 and its equivalents): n₀ = 6.2236, χ₀ = -0.0551 eV⁻¹, χ = -0.0462 eV⁻¹, U = 3.480 eV
Fe (atom 38 and its equivalents): n₀ = 6.2019, χ₀ = -0.0668 eV⁻¹, χ = -0.0520 eV⁻¹, U = 4.273 eV
Fe (atom 39 and its equivalents): n₀ = 6.2210, χ₀ = -0.0614 eV⁻¹, χ = -0.0494 eV⁻¹, U = 3.937 eV
(the other sites' lines are left out, though they count in each element's mean)

U by element, polymorph S10. The U used comes from the state before the last search, as the mean over that element's sites, and the last column is how far it moves when recalculated in that search's lowest state
element  U used (eV)  from             change (eV)
Fe       4.57         linear response  -0.65

Occupation-matrix control in r²SCAN+U, polymorph S10, Fe with 6 electrons: 9 of 9 starts converged (the shell has 5 high-spin fillings), and the lowest 9 are listed
start                         above lowest (eV an ion)  gap (eV)  moments (μB)
↑ z2 xz yz x2-y2 xy, ↓ xz     0.0000                    2.07      O |m| 0.18 to 0.18 Fe |m| 3.45 to 3.50
↑ z2 xz yz x2-y2 xy, ↓ yz     0.0003                    2.05      O |m| 0.18 to 0.18 Fe |m| 3.45 to 3.50
↑ z2 xz yz x2-y2 xy, ↓ z2     0.0010                    1.74      O |m| 0.18 to 0.18 Fe |m| 3.45 to 3.49
↑ z2 xz yz x2-y2 xy, ↓ xy     0.0014                    1.74      O |m| 0.18 to 0.18 Fe |m| 3.45 to 3.49
↑ z2 xz yz x2-y2 xy, ↓ x2-y2  0.0128                    2.14      O |m| 0.18 to 0.18 Fe |m| 3.45 to 3.50
↑ xz yz x2-y2, ↓ xz yz x2-y2  1.0636                    3.00      Fe |m| 0.00 to 0.02
↑ xz yz x2-y2 xy, ↓ xz yz     1.1135                    1.59      Fe |m| 1.78 to 1.82
↑ xz yz x2-y2 xy, ↓ xz xy     1.1182                    1.66      Fe |m| 1.77 to 1.83
↑ xz yz xy, ↓ xz yz xy        1.9129                    3.15      Fe |m| 0.00 to 0.00

The routes to the ground state at that U, polymorph S10. Each is named for its start, which the run is free to leave. The fillings tried have the nominal charge's count of electrons, or one within an electron of it. Where none of them beat the state that the search began with, an element's lowest filling is that state's
route                          E (eV)         gap (eV)  moments (μB)
lowest of all                  -84475.81067   2.778     Fe |m| 3.42 to 3.47
each element's lowest filling  -84474.9902    2.066     O +0.18,+0.18,+0.18,+0.18,+0.18,+0.18,+0.18,+0.18 Fe |m| 3.45 to 3.50
Our code's search              -84475.81067   2.778     Fe |m| 3.42 to 3.47
U-ramping                      not converged            none

Unlike fillings after relaxation of the cell and atoms in r²SCAN+U+D4, polymorph S10. The spin orders are calculated on filling 1
state      atoms  volume (Å³ an atom)  space group  E (eV)        gap (eV)  moments (μB)
filling 1  48     10.728               Pc           -84481.43149  2.337     O +0.17,+0.17,+0.17,+0.17,+0.17,+0.16,+0.17,+0.17 Fe |m| 3.49 to 3.50
filling 2  48     10.741               Pc           -84481.34439  2.334     O +0.16,+0.16,+0.16,+0.16,+0.16,+0.16,+0.16,+0.16 Fe |m| 3.47 to 3.50
filling 3  48     9.971                R-3m         -84464.24527  3.446     Fe |m| 0.00 to 0.00

The same in HSE06+D4, polymorph S10
state      E (eV)        gap (eV)  moments (μB)
filling 1  -84368.26854  2.349     O +0.23,+0.23,+0.23,+0.23,+0.23,+0.23,+0.23,+0.23 Fe |m| 3.47 to 3.48
filling 2  -84368.10685  2.14      O +0.23,+0.23,+0.23,+0.23,+0.23,+0.23,+0.23,+0.23 Fe |m| 3.45 to 3.49
filling 3  -84348.3418   3.115     Fe |m| 0.00 to 0.00

The primitive cell to which the supercells and wavevectors below refer, and its spins, polymorph S10
a =   3.2174  -0.0004   0.0002  (Å; length 3.217)
b =   0.0003   5.5335   0.0523  (Å; length 5.534)
c =   0.0090   1.6239  28.9381  (Å; length 28.984)
element  fractional position   moment (μB)
Fe       0.4467 0.6458 0.6639  +3.49
Fe       0.4385 0.9534 0.7485  +3.50
Fe       0.4377 0.1919 0.9985  +3.50
Fe       0.9457 0.7612 0.8330  +3.49
Fe       0.9311 0.1458 0.6640  +3.49
Fe       0.9385 0.4534 0.7485  +3.50
Fe       0.9373 0.6919 0.9985  +3.50
Fe       0.4305 0.2612 0.8330  +3.49
Fe       0.4448 0.8123 0.1640  +3.49
Fe       0.9371 0.9460 0.2485  +3.50
Fe       0.9380 0.2086 0.4985  +3.50
Fe       0.9445 0.5800 0.3331  +3.49
Fe       0.9291 0.3123 0.1640  +3.49
Fe       0.4370 0.4461 0.2485  +3.50
Fe       0.4377 0.7085 0.4985  +3.50
Fe       0.4292 0.0800 0.3331  +3.49

Collinear spin orders in r²SCAN+U, polymorph S10: the lowest 14 of 33, each against parallel spins in its own supercell (rows of the matrix on the primitive cell)
supercell    spins                             above parallel (meV a primitive cell)  gap (eV)
100/010/001  duudduudduudduud                  -487.050                               3.01
100/010/001  uuuduuuddudududu                  -428.315                               2.92
100/010/001  ddudddudduudduud                  -422.024                               2.75
100/010/001  duudduuduuuuuduu                  -300.475                               2.58
100/010/001  duddduddudduuddu                  -280.115                               2.73
100/010/001  duuuudddddduuuud                  -276.174                               3.04
100/010/001  dddudududuuuduuu                  -274.206                               2.67
100/010/001  udddduuuuudddddu                  -257.117                               2.72
100/011/002  uduuudddduduuduududduuuuudddduud  -237.808                               2.83
100/011/002  uddududuuuuuudduduuduuuuddduduud  -221.328                               2.76
100/011/002  uuduuddddududduuddddduuuuuududdu  -220.839                               2.67
100/011/002  ddduuuduudududuuduudududdududdud  -211.942                               2.81
100/010/001  dudduuuuudduddud                  -209.079                               2.94
100/010/001  udddudddududuuud                  -208.514                               2.68

The order that is called the lowest from here on, polymorph S10
duudduudduudduud in 100/010/001

Heisenberg fit, E = −Σ J s·s′ over pairs of unit spins within 7.0 Å, polymorph S10: 33 orders, rms energy 217.072 meV, rms miss of an order that is left out 13.349 meV
pair   distance (Å)  pairs a cell  J (meV)  error (meV)
Fe–Fe  3.05–3.08     24            1.306    0.393
Fe–Fe  3.18–3.23     48            0.752    0.248
Fe–Fe  4.41–4.47     24            -4.028   0.212
Fe–Fe  4.78–4.79     4             -18.819  0.828
Fe–Fe  5.09–5.16     12            -4.000   0.675
Fe–Fe  5.21–5.24     12            -0.206   0.649
Fe–Fe  5.44–5.53     72            -0.107   0.176
Fe–Fe  5.56–5.61     24            2.429    0.362
Fe–Fe  5.72–5.80     24            -1.225   0.189
Fe–Fe  6.01–6.11     16            -1.853   0.332
Fe–Fe  6.15–6.15     8             0.419    0.415
Fe–Fe  6.40–6.43     48            -0.261   0.118
Fe–Fe  6.76–6.86     12            0.238    0.458
Fe–Fe  6.87–6.97     36            -0.065   0.322




Classical Monte Carlo on the fitted couplings, without anisotropy, polymorph S10. The order parameter m is the root of the spins' share in their strongest wavevector, and the other columns are the largest cell's. χ is from the net moment's mean square with nothing subtracted, so in a cell with a net moment it grows with the cell
T (K)  m, 1024 spins  m, 1920 spins  m, 4096 spins  C (k_B a spin)  χ (μB/T a spin)  net moment / saturation  wavevector
34     0.889          0.888          0.887          1.06            0.0259           0.009                    0 0 0
45.1   0.847          0.846          0.844          1.15            0.0275           0.010                    0 0 0
55.8   0.804          0.801          0.799          1.47            0.0285           0.012                    0 0 0
74.1   0.712          0.711          0.703          1.34            0.026            0.013                    0 0 0
91.6   0.597          0.590          0.589          1.46            0.0209           0.012                    0 0 0
122    0.267          0.212          0.160          1.20            0.0134           0.011                    0 0 0
150    0.213          0.165          0.119          0.37            0.011            0.011                    0 0.125 0.5
200    0.206          0.154          0.108          0.20            0.0088           0.012                    0 0.125 0
265    0.204          0.152          0.106          0.08            0.00846          0.013                    0.062 0.125 0.5

Peaks in that Monte Carlo, polymorph S10
spins  peak of m's variance (K)  maximum of smoothed C (K)  its height (k_B a spin)
1024   110.22                    106                        1.82
1920   112.91                    106                        1.89
4096   113.22                    113                        2.04
peak of m's variance for 8 sets of couplings drawn from the fit's errors, each cooled through half as many temperatures, 1024 spins (K): 110.47, 111.3, 109.0, 104.35, 110.73, 111.79, 105.22, 119.78
their standard deviation (K): 4.72
m at the lowest temperature (2 K), from the smallest cell to the largest: 0.994, 0.994, 0.994
the largest cell's strongest wavevector at the 51 temperatures below the peak: 0 0 0 at 51
its highest m there: 0.994

The lowest order after its own relaxation in r²SCAN+U+D4, polymorph S10
state         atoms  volume (Å³ an atom)  space group  E (eV)        gap (eV)  moments (μB)
lowest order  48     10.676               Pc           -84481.93309  3.039     Fe |m| 3.45 to 3.47



Our DFT code, the lowest of the runs with spin–orbit coupling, polymorph S10. Fully relativistic potentials give this energy a zero of its own.
  R²SCAN+U gives a shell that isn't half full too little orbital moment, in an f shell by several times, so its orbital and total
  moments here are unreliable
Magnetization: |M| = 0.0016 μB,  M = (-0.0011, +0.0011, -0.0004) μB
E sigma→0 (E₀):  -84456.130886 eV
--- Hubbard shell moments (per corrected site; Tr N in electrons; μ in μ_B) ---
  shell 0 (Fe): Tr N=6.2212  μ_S=(-2.6339, -2.6336, -0.0002)  μ_L=(-0.0436, -0.0331, -0.0092)  μ=(-2.6775, -2.6667, -0.0094)
  shell 1 (Fe): Tr N=6.2222  μ_S=(+2.6445, +2.6449, -0.0001)  μ_L=(+0.0281, +0.0449, -0.0059)  μ=(+2.6727, +2.6898, -0.0059)
  shell 2 (Fe): Tr N=6.2153  μ_S=(+2.6260, +2.6257, -0.0002)  μ_L=(+0.0407, +0.0308, -0.0086)  μ=(+2.6667, +2.6566, -0.0088)
  shell 3 (Fe): Tr N=6.2213  μ_S=(-2.6339, -2.6337, +0.0001)  μ_L=(-0.0373, -0.0267, +0.0052)  μ=(-2.6712, -2.6604, +0.0054)
  shell 4 (Fe): Tr N=6.2212  μ_S=(-2.6340, -2.6337, +0.0001)  μ_L=(-0.0372, -0.0267, +0.0052)  μ=(-2.6711, -2.6604, +0.0054)
  (the other shells' lines are left out)

Our DFT code, high-frequency dielectric tensor by linear response in HSE06, polymorph S10, and the hybrid's share of exact exchange
  3.997   -0.000    0.001
 -0.000    4.016   -0.040
  0.001   -0.040    6.223
3 / trace = 3 / 14.236 = 0.211
Our DFT code warned that the k-mesh looks too coarse for this response.

On the structure relaxed in r2SCAN+EpsX+D4, polymorph S10 (48 atoms, Pc, 10.274 Å³ an atom). The gaps are between the points of a coarse k-mesh, and so are upper limits
method and order                E (eV)        gap (eV)  net moment (μB)  moments (μB)
r2SCAN+EpsX+D4, lowest order    -84472.74182  3.057     0.0              Fe |m| 3.42 to 3.45
r2SCAN+EpsX+D4, parallel spins  -84472.13897  2.861     64.0             O +0.24,+0.24,+0.24,+0.24,+0.24,+0.24,+0.24,+0.24 Fe |m| 3.46 to 3.48
HSE06+D4, lowest order          -84369.38557  2.365     0.0              Fe |m| 3.38 to 3.41

The lowest order's own cell after that relaxation, and its moments over 0.3 μB, polymorph S10
a =   3.1655  -0.0003  -0.0002  (Å; length 3.165)
b =   0.0005   5.4465   0.0641  (Å; length 5.447)
c =   0.0051   1.6626  28.6223  (Å; length 28.670)
element  fractional position   moment (μB)
Fe       0.4523 0.6457 0.6641  -3.42
Fe       0.4380 0.9526 0.7484  +3.42
Fe       0.4379 0.1949 0.9984  +3.45
Fe       0.9515 0.7596 0.8327  -3.42
Fe       0.9239 0.1457 0.6641  -3.42
Fe       0.9381 0.4526 0.7484  +3.42
Fe       0.9375 0.6949 0.9984  +3.45
Fe       0.4244 0.2596 0.8327  -3.42
Fe       0.4508 0.8152 0.1642  -3.42
Fe       0.9373 0.9462 0.2485  +3.42
Fe       0.9376 0.2067 0.4985  +3.44
Fe       0.9516 0.5776 0.3329  -3.42
Fe       0.9241 0.3151 0.1642  -3.42
Fe       0.4374 0.4462 0.2485  +3.42
Fe       0.4378 0.7067 0.4985  +3.44
Fe       0.4230 0.0776 0.3329  -3.42

Starting structure, polymorph S12 (state S18), from a relaxation in r²SCAN+rVV10 that didn't meet its tolerances
atoms  volume (Å³ an atom)
48     10.172

Our DFT code, linear response in r²SCAN+U, polymorph S12, in a first state, with U in = Fe 4.0 eV, cell repeated 2×1×1
Crystal: 96 atoms, lattice volume = 976.485 Å³
Fe (atom 32 and its equivalents): n₀ = 6.2285, χ₀ = -0.0718 eV⁻¹, χ = -0.0540 eV⁻¹, U = 4.554 eV
Fe (atom 33 and its equivalents): n₀ = 6.2362, χ₀ = -0.0656 eV⁻¹, χ = -0.0512 eV⁻¹, U = 4.258 eV
Fe (atom 34 and its equivalents): n₀ = 6.2196, χ₀ = -0.0740 eV⁻¹, χ = -0.0541 eV⁻¹, U = 4.977 eV
Fe (atom 35 and its equivalents): n₀ = 6.2341, χ₀ = -0.0713 eV⁻¹, χ = -0.0536 eV⁻¹, U = 4.631 eV
Fe (atom 36 and its equivalents): n₀ = 6.2322, χ₀ = -0.0710 eV⁻¹, χ = -0.0535 eV⁻¹, U = 4.576 eV
Fe (atom 37 and its equivalents): n₀ = 6.2369, χ₀ = -0.0680 eV⁻¹, χ = -0.0525 eV⁻¹, U = 4.303 eV
Fe (atom 38 and its equivalents): n₀ = 6.2196, χ₀ = -0.0738 eV⁻¹, χ = -0.0540 eV⁻¹, U = 4.966 eV
Fe (atom 39 and its equivalents): n₀ = 6.2346, χ₀ = -0.0711 eV⁻¹, χ = -0.0534 eV⁻¹, U = 4.651 eV
(the other sites' lines are left out, though they count in each element's mean)

Our DFT code, linear response in r²SCAN+U, polymorph S12, in the lowest state of the search below, with U in = Fe 4.59 eV, cell repeated 2×1×1
Crystal: 96 atoms, lattice volume = 976.485 Å³
Fe (atom 32 and its equivalents): n₀ = 6.2181, χ₀ = -0.0644 eV⁻¹, χ = -0.0500 eV⁻¹, U = 4.458 eV
Fe (atom 33 and its equivalents): n₀ = 6.2262, χ₀ = -0.0589 eV⁻¹, χ = -0.0473 eV⁻¹, U = 4.145 eV
Fe (atom 34 and its equivalents): n₀ = 6.2102, χ₀ = -0.0671 eV⁻¹, χ = -0.0505 eV⁻¹, U = 4.902 eV
Fe (atom 35 and its equivalents): n₀ = 6.2240, χ₀ = -0.0644 eV⁻¹, χ = -0.0498 eV⁻¹, U = 4.540 eV
Fe (atom 36 and its equivalents): n₀ = 6.2218, χ₀ = -0.0638 eV⁻¹, χ = -0.0496 eV⁻¹, U = 4.477 eV
Fe (atom 37 and its equivalents): n₀ = 6.2271, χ₀ = -0.0609 eV⁻¹, χ = -0.0485 eV⁻¹, U = 4.193 eV
Fe (atom 38 and its equivalents): n₀ = 6.2104, χ₀ = -0.0669 eV⁻¹, χ = -0.0504 eV⁻¹, U = 4.891 eV
Fe (atom 39 and its equivalents): n₀ = 6.2245, χ₀ = -0.0641 eV⁻¹, χ = -0.0495 eV⁻¹, U = 4.558 eV
(the other sites' lines are left out, though they count in each element's mean)

U by element, polymorph S12. The U used comes from the state before the last search, as the mean over that element's sites, and the last column is how far it moves when recalculated in that search's lowest state
element  U used (eV)  from             change (eV)
Fe       4.59         linear response  -0.09

Occupation-matrix control in r²SCAN+U, polymorph S12, Fe with 6 electrons: 9 of 9 starts converged (the shell has 5 high-spin fillings), and the lowest 9 are listed
start                         above lowest (eV an ion)  gap (eV)  moments (μB)
↑ z2 xz yz x2-y2 xy, ↓ xy     0.0000                    2.38      O |m| 0.18 to 0.19 Fe |m| 3.44 to 3.50
↑ z2 xz yz x2-y2 xy, ↓ yz     0.0000                    2.38      O |m| 0.18 to 0.19 Fe |m| 3.44 to 3.50
↑ z2 xz yz x2-y2 xy, ↓ z2     0.0000                    2.38      O |m| 0.18 to 0.19 Fe |m| 3.44 to 3.50
↑ z2 xz yz x2-y2 xy, ↓ x2-y2  0.0062                    2.37      O |m| 0.18 to 0.19 Fe |m| 3.44 to 3.50
↑ z2 xz yz x2-y2 xy, ↓ xz     0.0088                    2.04      O |m| 0.18 to 0.19 Fe |m| 3.43 to 3.50
↑ xz x2-y2 xy, ↓ xz x2-y2 xy  0.9916                    3.18      Fe |m| 0.00 to 3.47
↑ xz yz x2-y2 xy, ↓ xz xy     1.1329                    1.72      Fe |m| 1.77 to 1.81
↑ xz yz x2-y2 xy, ↓ yz xy     1.1356                    1.55      Fe |m| 1.77 to 1.82
↑ xz yz xy, ↓ xz yz xy        1.8948                    3.27      Fe |m| 0.00 to 0.00

The routes to the ground state at that U, polymorph S12. Each is named for its start, which the run is free to leave. The fillings tried have the nominal charge's count of electrons, or one within an electron of it. Where none of them beat the state that the search began with, an element's lowest filling is that state's
route                          E (eV)         gap (eV)  moments (μB)
lowest of all                  -84474.81458   2.381     O +0.19,+0.18,+0.19,+0.18,+0.18,+0.19,+0.18,+0.19 Fe |m| 3.44 to 3.50
each element's lowest filling  -84474.81458   2.381     O +0.19,+0.18,+0.19,+0.18,+0.18,+0.19,+0.18,+0.19 Fe |m| 3.44 to 3.50
Our code's search              -84474.81457   2.382     O +0.19,+0.18,+0.19,+0.18,+0.18,+0.19,+0.18,+0.19 Fe |m| 3.44 to 3.50
U-ramping                      not converged            none

Unlike fillings after relaxation of the cell and atoms in r²SCAN+U+D4, polymorph S12. The spin orders are calculated on filling 2
state      atoms  volume (Å³ an atom)  space group  E (eV)        gap (eV)  moments (μB)
filling 1  48     10.727               P1           -84481.39754  2.333     O +0.16,+0.17,+0.16,+0.16,+0.16,+0.16,+0.16,+0.16 Fe |m| 3.49 to 3.50
filling 2  48     10.725               Cc           -84481.3984   2.339     O +0.16,+0.17,+0.16,+0.17,+0.17,+0.16,+0.17,+0.16 Fe |m| 3.49 to 3.50
filling 3  48     10.033               P1           -84465.19935  3.37      Fe |m| 0.00 to 3.49

The same in HSE06+D4, polymorph S12
state      E (eV)        gap (eV)  moments (μB)
filling 2  -84368.28316  2.36      O +0.23,+0.23,+0.23,+0.23,+0.23,+0.23,+0.23,+0.23 Fe |m| 3.47 to 3.48
filling 3  -84349.87782  2.435     Fe |m| 0.00 to 3.46

The primitive cell to which the supercells and wavevectors below refer, and its spins, polymorph S12
a =   3.2166   0.0029  -0.0194  (Å; length 3.217)
b =  -0.0064   5.5343  -0.0443  (Å; length 5.535)
c =  -1.4416  -2.7995  28.9485  (Å; length 29.119)
element  fractional position   moment (μB)
Fe       0.4479 0.8663 0.3339  +3.49
Fe       0.8975 0.9832 0.2493  +3.50
Fe       0.7683 0.1909 0.9993  +3.50
Fe       0.8630 0.5999 0.1648  +3.49
Fe       0.9323 0.3663 0.3339  +3.49
Fe       0.3976 0.4834 0.2493  +3.50
Fe       0.2675 0.6909 0.9993  +3.50
Fe       0.3472 0.0999 0.1648  +3.49
Fe       0.6908 0.7879 0.8339  +3.49
Fe       0.1406 0.9045 0.7493  +3.50
Fe       0.0191 0.4395 0.4993  +3.50
Fe       0.1060 0.5215 0.6648  +3.49
Fe       0.1752 0.2879 0.8339  +3.49
Fe       0.6406 0.4045 0.7493  +3.50
Fe       0.5190 0.9395 0.4993  +3.50
Fe       0.5903 0.0214 0.6648  +3.49

Collinear spin orders in r²SCAN+U, polymorph S12: the lowest 14 of 33, each against parallel spins in its own supercell (rows of the matrix on the primitive cell)
supercell    spins                             above parallel (meV a primitive cell)  gap (eV)
100/010/001  duudduudduudduud                  -481.579                               3.00
100/010/001  uuuduuuddudududu                  -422.796                               2.93
100/010/001  ddudddudduudduud                  -416.451                               2.75
100/010/001  duddduddudduuddu                  -312.197                               2.73
100/010/001  uuuuuduuudduuddu                  -294.079                               2.48
100/010/001  dduudduuuuududud                  -267.772                               2.57
100/011/002  uuduuuddddduddddduuddduuuduuduud  -238.734                               2.73
100/010/001  uududuuduuuddddu                  -234.178                               2.95
100/010/001  duudduuddddddudd                  -233.702                               2.49
101/011/002  uudduudduudddudddduuuuuuddduuuuu  -224.530                               2.77
100/010/001  uuuduuudduuuduuu                  -217.062                               2.54
100/010/001  ddduuuuduudddduu                  -204.446                               2.88
100/011/002  uuuuduududuudddudddduduududddudd  -197.697                               2.80
100/010/001  dduuuudduududdud                  -185.628                               2.72

The order that is called the lowest from here on, polymorph S12
duudduudduudduud in 100/010/001

Heisenberg fit, E = −Σ J s·s′ over pairs of unit spins within 7.0 Å, polymorph S12: 33 orders, rms energy 210.492 meV, rms miss of an order that is left out 20.684 meV
pair   distance (Å)  pairs a cell  J (meV)         error (meV)
Fe–Fe  3.05–3.08     24            0.923           0.385
Fe–Fe  3.17–3.23     48            0.898           0.284
Fe–Fe  4.41–4.47     24            -3.489          0.219
Fe–Fe  4.78–4.79     4             -16.744         1.044
Fe–Fe  5.09–5.16     12            -3.083          0.691
Fe–Fe  5.21–5.24     12            1.014           0.709
Fe–Fe  5.44–5.53     72            -0.223          0.182
Fe–Fe  5.56–5.61     24            2.147           0.413
Fe–Fe  5.70–5.79     21            -1.828          0.305
Fe–Fe  5.80–5.81     3             0.605           1.173
Fe–Fe  6.00–6.10     14            -2.524          0.443
Fe–Fe  6.11–6.15     10            0.824           0.535
Fe–Fe  6.40–6.43     48            -0.156          0.127
Fe–Fe  6.75–6.85     10            0.670           0.480
Fe–Fe  6.86–6.94     34            -0.794          0.365
Fe–Fe  6.96–6.96     4             not determined




Classical Monte Carlo on the fitted couplings, without anisotropy, polymorph S12. Those that aren't determined keep the damped fit's own values. The order parameter m is the root of the spins' share in their strongest wavevector, and the other columns are the largest cell's. χ is from the net moment's mean square with nothing subtracted, so in a cell with a net moment it grows with the cell
T (K)  m, 1024 spins  m, 1920 spins  m, 4096 spins  C (k_B a spin)  χ (μB/T a spin)  net moment / saturation  wavevector
36.4   0.887          0.885          0.884          1.13            0.0239           0.009                    0 0 0
48.2   0.845          0.843          0.840          1.18            0.0231           0.010                    0 0 0
59.6   0.797          0.797          0.793          1.28            0.0228           0.011                    0 0 0
77     0.715          0.713          0.708          1.46            0.0222           0.012                    0 0 0
97.9   0.569          0.575          0.569          2.10            0.0195           0.012                    0 0 0
130    0.257          0.204          0.154          0.89            0.0127           0.011                    0 0.125 0
161    0.212          0.165          0.118          0.37            0.0105           0.011                    0 0.125 0
213    0.207          0.155          0.109          0.14            0.00895          0.012                    0 0.125 0
283    0.205          0.152          0.106          0.07            0.00751          0.013                    0.062 0 0.5

Peaks in that Monte Carlo, polymorph S12
spins  peak of m's variance (K)  maximum of smoothed C (K)  its height (k_B a spin)
1024   115.68                    105                        1.91
1920   118.4                     105                        1.75
4096   119.62                    97.9                       1.89
peak of m's variance for 8 sets of couplings drawn from the fit's errors, each cooled through half as many temperatures, 1024 spins (K): 86.47, 110.2, 113.36, 113.19, 102.76, 111.84, 117.59, 113.43
their standard deviation (K): 9.89
m at the lowest temperature (2 K), from the smallest cell to the largest: 0.994, 0.994, 0.994
the largest cell's strongest wavevector at the 50 temperatures below the peak: 0 0 0 at 50
its highest m there: 0.994

The lowest order after its own relaxation in r²SCAN+U+D4, polymorph S12
state         atoms  volume (Å³ an atom)  space group  E (eV)        gap (eV)  moments (μB)
lowest order  48     10.674               Cc           -84481.89289  3.042     Fe |m| 3.46 to 3.47



Our DFT code, the lowest of the runs with spin–orbit coupling, polymorph S12. Fully relativistic potentials give this energy a zero of its own.
  R²SCAN+U gives a shell that isn't half full too little orbital moment, in an f shell by several times, so its orbital and total
  moments here are unreliable
Magnetization: |M| = 0.0012 μB,  M = (+0.0012, -0.0000, +0.0000) μB
E sigma→0 (E₀):  -84456.091764 eV
--- Hubbard shell moments (per corrected site; Tr N in electrons; μ in μ_B) ---
  shell 0 (Fe): Tr N=6.2208  μ_S=(-3.7253, +0.0001, +0.0002)  μ_L=(-0.0569, +0.0047, +0.0102)  μ=(-3.7822, +0.0048, +0.0105)
  shell 1 (Fe): Tr N=6.2218  μ_S=(+3.7410, +0.0000, +0.0001)  μ_L=(+0.0396, +0.0002, +0.0009)  μ=(+3.7805, +0.0002, +0.0010)
  shell 2 (Fe): Tr N=6.2125  μ_S=(+3.7175, -0.0001, -0.0002)  μ_L=(+0.0544, -0.0007, -0.0107)  μ=(+3.7719, -0.0008, -0.0110)
  shell 3 (Fe): Tr N=6.2188  μ_S=(-3.7280, -0.0001, -0.0002)  μ_L=(-0.0574, -0.0046, -0.0100)  μ=(-3.7854, -0.0048, -0.0102)
  shell 4 (Fe): Tr N=6.2209  μ_S=(-3.7252, -0.0001, -0.0002)  μ_L=(-0.0571, -0.0047, -0.0100)  μ=(-3.7824, -0.0049, -0.0102)
  (the other shells' lines are left out)
